# Local structure and the atoms' vibrations: Sr4Cu8Si5Se3O24, polymorph F2

The nominal charges in Sr4Cu8Si5Se3O24 are Sr +2, Cu +1, Si +4, Se +4 and O -2.

Local structure and the atoms' vibrations of polymorph F2: near contacts, from the learned potential's harmonic phonons
Polymorph F2's values are those of ordering F2-1 (P1, 44 atoms) alone. It stands for 100% of the weight at 300 K, which is its own and that of any other orderings that weren't calculated and are assigned to it. It is periodic, so disorder among the sites isn't included.
| Pair | Contacts in the primitive cell | Mean length (Å) | Static variance (Å²) | Thermal σ² at 20 K (Å²) | At 300 K | Range of lengths (Å) | Range of σ² at 300 K |
| --- | --- | --- | --- | --- | --- | --- | --- |
| Si–O | 20 | 1.628 | 0.0005 | 0.0018 | 0.0019 | 1.576 to 1.676 | 0.0016 to 0.0022 |
| Cu–O | 17 | 1.887 | 0.0041 | 0.0026 | 0.0037 | 1.803 to 2.043 | 0.0024 to 0.0070 |
| Se–O | 9 | 1.701 | 0.0011 | 0.0017 | 0.0018 | 1.637 to 1.752 | 0.0015 to 0.0021 |
| Sr–O | 29 | 2.626 | 0.0217 | 0.0048 | 0.0134 | 2.383 to 3.022 | 0.0051 to 0.0323 |

The atoms' vibrations in F2, where β is the reduced partition function ratio for a nominal isotope one unit heavier than the element's mean mass
| Element | Kinetic energy at 300 K (meV) | Mean force constant (N/m) | 1000 ln β per mass unit at 300 K | At 600 K |
| --- | --- | --- | --- | --- |
| O | 58.28 | 301 | 44.37 | 12.71 |
| Si | 65.50 | 746 | 35.53 | 10.40 |
| Cu | 41.71 | 159 | 1.75 | 0.46 |
| Se | 46.70 | 576 | 3.83 | 1.06 |
| Sr | 40.34 | 111 | 0.68 | 0.17 |

Limits and warnings
The motion is harmonic, so the peaks are symmetric. These values have no error bar of their own.
For these phonons DFT's structure of F2 was relaxed afresh in the learned potential, which changed it by 3.7% in volume and up to 0.48 Å in an atom's place. The phonons are those of the result, which can differ from the search's structure too.
For Se in F2 44% of the rms force isn't harmonic at 600 K, so that element's motion is rough from there.
No separate long-range electric term is added to the phonons, so the splitting of longitudinal from transverse optical modes is missing at Γ and rough near it.

Wall time and hardware
The phonons, the pair distributions and the neutron spectra together, in the learned potential, for F2 (44 atoms in the cell): 77 s on one H100 and 20 CPU cores, both shared with up to five other calculations.
